# A swap for S3: RbMgAuBr4

Its self-consistent runs, the preliminary ones and those for corrections included. Energies and band edges depend on the cutoff and k-points, and different programs and functionals share no zero. A gap that is reported also takes in k-points off these meshes
| Program | Functional | Cutoff (eV) | Cell | Å³/atom | k-points | Energy (eV) | Band edges on its mesh (eV) | Pressure (GPa) | Largest force (eV/Å) |
| --- | --- | --- | --- | --- | --- | --- | --- | --- | --- |
| Our DFT code | r2scan+rvv10 | 500 | Rb4Mg4Au4Br16 | 29.873 | 10 | −118152.24306 | 4.1128 6.5962 | −0.005 | 0.0335 |
| Our DFT code | r2scan+rvv10 | 500 | Rb4Mg4Au4Br16 | 29.806 | 10 | −118152.24519 | 4.1522 6.6188 | 0.004 | 0.0089 |
| Our DFT code | r2scan+rvv10 | 500 | Rb4Mg4Au4Br16 | 29.806 | 31 | −118152.24527 | 4.1635 6.6188 | 0.004 | 0.0089 |
| Our DFT code | r2scan+rvv10 | 500 | Rb12Au12Mg12Br48 | 29.806 | 3 | −354455.84768 | 4.2248 6.6439 | 0.102 | 0.0088 |
| Our DFT code | r2scan+rvv10 (spin) | 500 | Rb12Au12Mg12Br48 | 29.806 | 3 | −354455.84768 | 4.2247 6.6439 | 0.102 | 0.0088 |
| Our DFT code | r2scan+rvv10 | 500 | Rb12Mg12Au12Br48 | 29.806 | 3 | −354455.78629 | 4.0970 6.6055 | 0.169 | 0.0151 |
| Our DFT code | r2scan+rvv10 (spin) | 500 | Rb12Mg12Au12Br48 | 29.806 | 3 | −354455.78629 | 4.0970 6.6055 | 0.169 | 0.0151 |
| Our DFT code | r2scan+rvv10 | 500 | Rb12Au12Mg12Br48 | 29.806 | 3 | −354455.68132 | 4.2970 6.5213 | 0.071 | 0.0183 |
| Our DFT code | r2scan+rvv10 (spin) | 500 | Rb12Au12Mg12Br48 | 29.806 | 3 | −354455.68132 | 4.2970 6.5213 | 0.071 | 0.0183 |
| Our DFT code | r2scan+rvv10 | 500 | Rb4Mg4Au4Br16 | 29.806 | 14 | −118152.24522 | 4.1790 6.6188 | 0.004 | 0.0089 |
| Our DFT code | r2scan+rvv10 | 500 | Rb4Mg4Au4Br16 | 29.806 | 10 | −118152.24519 | 4.1522 6.6188 |  |  |
| Our DFT code | r2scan+rvv10 | 500 | Rb4Mg4Au4Br16 | 29.806 | 7 | −118152.24494 | 4.1521 6.6187 | 0.004 | 0.0089 |
| Our DFT code | r2scan+rvv10 | 500 | Rb12Au12Mg12Br48 | 29.806 | 6 | −354455.84859 | 4.2364 6.6440 | 0.102 | 0.0087 |
| Our DFT code | r2scan+rvv10 | 500 | Rb12Mg12Au12Br48 | 29.806 | 6 | −354455.78750 | 4.1180 6.6056 | 0.169 | 0.0152 |
| Our DFT code | r2scan+rvv10 | 500 | Rb12Mg12Au12Br48 | 29.806 | 3 | −354456.73409 | 4.1540 6.6177 | −0.000 | 0.0155 |
| Our DFT code | r2scan+rvv10 | 500 | Rb12Mg12Au12Br48 | 29.806 | 6 | −354456.73492 | 4.1808 6.6178 | −0.000 | 0.0157 |
| Our DFT code | r2scan+rvv10 | 500 | Rb12Au12Mg12Br48 | 29.806 | 3 | −354455.82870 | 4.1568 6.4122 | 0.046 | 0.0124 |
| Our DFT code | r2scan+rvv10 (spin) | 500 | Rb12Au12Mg12Br48 | 29.806 | 3 | −354455.82870 | 4.1568 6.4122 | 0.046 | 0.0124 |
| Our DFT code | r2scan+rvv10 | 500 | Rb12Au12Mg12Br48 | 29.806 | 3 | −354455.18438 | 3.9696 6.1476 | 0.229 | 0.0211 |
| Our DFT code | r2scan+rvv10 (spin) | 500 | Rb12Au12Mg12Br48 | 29.806 | 3 | −354455.18438 | 3.9696 6.1476 | 0.229 | 0.0211 |
| Our DFT code | r2scan+rvv10 | 500 | Rb12Au12Mg12Br48 | 29.806 | 3 | −354455.57047 | 4.1154 5.6655 | −0.094 | 0.0135 |
| Our DFT code | r2scan+rvv10 (spin) | 500 | Rb12Au12Mg12Br48 | 29.806 | 3 | −354455.57047 | 4.1154 5.6655 | −0.094 | 0.0135 |
| Our DFT code | r2scan+rvv10 | 500 | Rb12Au12Mg12Br48 | 29.806 | 6 | −354455.82935 | 4.1808 6.4123 | 0.046 | 0.0123 |
| Our DFT code | r2scan+rvv10 | 500 | Rb12Mg12Au12Br48 | 29.806 | 3 | −354456.73456 | 4.1523 6.6185 | 0.004 | 0.0075 |
| Our DFT code | r2scan+rvv10 | 500 | Rb12Mg12Au12Br48 | 29.806 | 6 | −354456.73540 | 4.1791 6.6186 | 0.004 | 0.0075 |
